# Tests for magnetic moments: Cs6KTlZn6Au4Cl24

The nominal charges in Cs6KTlZn6Au4Cl24 are Cs +1, K +1, Tl +1, Zn +2, Au +1 and Cl -1.

Our DFT code, spin-polarised r²SCAN, polymorph F2 (state F2-1), seeded moments: parallel (some lines and columns)
Crystal: 42 atoms, lattice volume = 1259.732 Å³
Starting moments: Σ|m| = 42 μB on 42 of 42 sites
SCF iter   1: F=-145769.286818 eV  dr2=4.41e1  M=0.000 μB ∫|m|=3.919 μB
SCF iter   2: F=-145784.754979 eV  dr2=1.66e1  M=0.000 μB ∫|m|=2.799 μB
SCF iter  10: F=-145791.687803 eV  dr2=1.16e-4  M=0.000 μB ∫|m|=0.137 μB
SCF iter  18: F=-145791.688257 eV  dr2=1.80e-10  M=0.000 μB ∫|m|=0.000 μB
SCF converged after 18 iterations
Magnetization: 0.0000 μB (196.0000 up, 196.0000 down)
Absolute magnetization: 0.0000 μB (∫|ρ↑−ρ↓|, with the PAW one-centre terms)
E sigma→0 (E₀):  -145791.688257 eV

Our DFT code, spin-polarised r²SCAN, polymorph F2 (state F2-1), seeded moments: opposed 1 (some lines and columns)
Crystal: 42 atoms, lattice volume = 1259.732 Å³
Starting moments: Σ|m| = 42 μB on 42 of 42 sites
SCF iter   1: F=-145768.059867 eV  dr2=4.50e1  M=0.000 μB ∫|m|=4.564 μB
SCF iter   2: F=-145784.566753 eV  dr2=1.64e1  M=0.000 μB ∫|m|=3.401 μB
SCF iter  10: F=-145791.687605 eV  dr2=8.74e-5  M=0.000 μB ∫|m|=0.150 μB
SCF iter  18: F=-145791.688257 eV  dr2=2.34e-10  M=0.000 μB ∫|m|=0.000 μB
SCF converged after 18 iterations
Magnetization: 0.0000 μB (196.0000 up, 196.0000 down)
Absolute magnetization: 0.0000 μB (∫|ρ↑−ρ↓|, with the PAW one-centre terms)
E sigma→0 (E₀):  -145791.688257 eV

Our DFT code, spin-polarised r²SCAN, polymorph F2 (state F2-1), seeded moments: opposed 2 (some lines and columns)
Crystal: 42 atoms, lattice volume = 1259.732 Å³
Starting moments: Σ|m| = 42 μB on 42 of 42 sites
SCF iter   1: F=-145768.145354 eV  dr2=4.49e1  M=0.000 μB ∫|m|=4.386 μB
SCF iter   2: F=-145784.605705 eV  dr2=1.64e1  M=0.000 μB ∫|m|=3.243 μB
SCF iter  10: F=-145791.687673 eV  dr2=8.95e-5  M=0.000 μB ∫|m|=0.140 μB
SCF iter  18: F=-145791.688257 eV  dr2=2.22e-10  M=0.000 μB ∫|m|=0.000 μB
SCF converged after 18 iterations
Magnetization: 0.0000 μB (196.0000 up, 196.0000 down)
Absolute magnetization: 0.0000 μB (∫|ρ↑−ρ↓|, with the PAW one-centre terms)
E sigma→0 (E₀):  -145791.688257 eV

Our DFT code, spin-polarised r²SCAN, polymorph S25, seeded moments: parallel (some lines and columns)
Crystal: 42 atoms, lattice volume = 1247.944 Å³
Starting moments: Σ|m| = 42 μB on 42 of 42 sites
SCF iter   1: F=-145764.088605 eV  dr2=5.08e1  M=0.000 μB ∫|m|=3.933 μB
SCF iter   2: F=-145783.317705 eV  dr2=1.85e1  M=0.000 μB ∫|m|=2.793 μB
SCF iter  10: F=-145791.625224 eV  dr2=1.20e-4  M=0.000 μB ∫|m|=0.135 μB
SCF iter  18: F=-145791.625667 eV  dr2=3.10e-10  M=0.000 μB ∫|m|=0.000 μB
SCF converged after 18 iterations
Magnetization: 0.0000 μB (196.0000 up, 196.0000 down)
Absolute magnetization: 0.0000 μB (∫|ρ↑−ρ↓|, with the PAW one-centre terms)
E sigma→0 (E₀):  -145791.625667 eV

Our DFT code, spin-polarised r²SCAN, polymorph S25, seeded moments: opposed 1 (some lines and columns)
Crystal: 42 atoms, lattice volume = 1247.944 Å³
Starting moments: Σ|m| = 42 μB on 42 of 42 sites
SCF iter   1: F=-145762.891455 eV  dr2=5.16e1  M=0.000 μB ∫|m|=4.588 μB
SCF iter   2: F=-145783.133728 eV  dr2=1.83e1  M=0.000 μB ∫|m|=3.410 μB
SCF iter  10: F=-145791.625061 eV  dr2=9.56e-5  M=0.000 μB ∫|m|=0.144 μB
SCF iter  18: F=-145791.625667 eV  dr2=3.27e-10  M=0.000 μB ∫|m|=0.000 μB
SCF converged after 18 iterations
Magnetization: 0.0000 μB (196.0000 up, 196.0000 down)
Absolute magnetization: 0.0000 μB (∫|ρ↑−ρ↓|, with the PAW one-centre terms)
E sigma→0 (E₀):  -145791.625667 eV

Our DFT code, spin-polarised r²SCAN, polymorph S25, seeded moments: opposed 2 (some lines and columns)
Crystal: 42 atoms, lattice volume = 1247.944 Å³
Starting moments: Σ|m| = 42 μB on 42 of 42 sites
SCF iter   1: F=-145762.909216 eV  dr2=5.16e1  M=0.000 μB ∫|m|=4.424 μB
SCF iter   2: F=-145783.145057 eV  dr2=1.84e1  M=0.000 μB ∫|m|=3.250 μB
SCF iter  10: F=-145791.625093 eV  dr2=9.64e-5  M=0.000 μB ∫|m|=0.137 μB
SCF iter  18: F=-145791.625667 eV  dr2=3.44e-10  M=0.000 μB ∫|m|=0.000 μB
SCF converged after 18 iterations
Magnetization: 0.0000 μB (196.0000 up, 196.0000 down)
Absolute magnetization: 0.0000 μB (∫|ρ↑−ρ↓|, with the PAW one-centre terms)
E sigma→0 (E₀):  -145791.625667 eV

Our DFT code, spin-polarised r²SCAN, polymorph F3 (state S3), seeded moments: parallel (some lines and columns)
Crystal: 42 atoms, lattice volume = 1262.490 Å³
Starting moments: Σ|m| = 42 μB on 42 of 42 sites
SCF iter   1: F=-145768.647041 eV  dr2=4.48e1  M=0.000 μB ∫|m|=3.933 μB
SCF iter   2: F=-145784.812756 eV  dr2=1.65e1  M=0.000 μB ∫|m|=2.798 μB
SCF iter  10: F=-145791.670594 eV  dr2=1.05e-4  M=0.000 μB ∫|m|=0.135 μB
SCF iter  18: F=-145791.671035 eV  dr2=2.03e-10  M=0.000 μB ∫|m|=0.000 μB
SCF converged after 18 iterations
Magnetization: 0.0000 μB (196.0000 up, 196.0000 down)
Absolute magnetization: 0.0000 μB (∫|ρ↑−ρ↓|, with the PAW one-centre terms)
E sigma→0 (E₀):  -145791.671035 eV

Our DFT code, spin-polarised r²SCAN, polymorph F3 (state S3), seeded moments: opposed 1 (some lines and columns)
Crystal: 42 atoms, lattice volume = 1262.490 Å³
Starting moments: Σ|m| = 42 μB on 42 of 42 sites
SCF iter   1: F=-145767.920613 eV  dr2=4.51e1  M=0.000 μB ∫|m|=4.501 μB
SCF iter   2: F=-145784.570197 eV  dr2=1.65e1  M=0.000 μB ∫|m|=3.358 μB
SCF iter  10: F=-145791.670436 eV  dr2=9.30e-5  M=0.000 μB ∫|m|=0.141 μB
SCF iter  18: F=-145791.671035 eV  dr2=2.89e-10  M=0.000 μB ∫|m|=0.000 μB
SCF converged after 18 iterations
Magnetization: 0.0000 μB (196.0000 up, 196.0000 down)
Absolute magnetization: 0.0001 μB (∫|ρ↑−ρ↓|, with the PAW one-centre terms)
E sigma→0 (E₀):  -145791.671035 eV

Our DFT code, spin-polarised r²SCAN, polymorph F3 (state S3), seeded moments: opposed 2 (some lines and columns)
Crystal: 42 atoms, lattice volume = 1262.490 Å³
Starting moments: Σ|m| = 42 μB on 42 of 42 sites
SCF iter   1: F=-145767.919525 eV  dr2=4.52e1  M=0.000 μB ∫|m|=4.452 μB
SCF iter   2: F=-145784.606858 eV  dr2=1.64e1  M=0.000 μB ∫|m|=3.268 μB
SCF iter  10: F=-145791.670423 eV  dr2=9.46e-5  M=0.000 μB ∫|m|=0.147 μB
SCF iter  18: F=-145791.671035 eV  dr2=2.45e-10  M=0.000 μB ∫|m|=0.000 μB
SCF converged after 18 iterations
Magnetization: 0.0000 μB (196.0000 up, 196.0000 down)
Absolute magnetization: 0.0000 μB (∫|ρ↑−ρ↓|, with the PAW one-centre terms)
E sigma→0 (E₀):  -145791.671035 eV

Our DFT code, spin-polarised r²SCAN, polymorph S129, seeded moments: parallel (some lines and columns)
Crystal: 42 atoms, lattice volume = 1265.833 Å³
Starting moments: Σ|m| = 42 μB on 42 of 42 sites
SCF iter   1: F=-145764.355118 eV  dr2=5.01e1  M=0.000 μB ∫|m|=3.933 μB
SCF iter   2: F=-145783.448657 eV  dr2=1.80e1  M=0.000 μB ∫|m|=2.796 μB
SCF iter  10: F=-145791.500221 eV  dr2=1.16e-4  M=0.000 μB ∫|m|=0.134 μB
SCF iter  18: F=-145791.500658 eV  dr2=2.85e-10  M=0.000 μB ∫|m|=0.000 μB
SCF converged after 18 iterations
Magnetization: 0.0000 μB (196.0000 up, 196.0000 down)
Absolute magnetization: 0.0000 μB (∫|ρ↑−ρ↓|, with the PAW one-centre terms)
E sigma→0 (E₀):  -145791.500658 eV

Our DFT code, spin-polarised r²SCAN, polymorph S129, seeded moments: opposed 1 (some lines and columns)
Crystal: 42 atoms, lattice volume = 1265.833 Å³
Starting moments: Σ|m| = 42 μB on 42 of 42 sites
SCF iter   1: F=-145763.088087 eV  dr2=5.10e1  M=0.000 μB ∫|m|=4.557 μB
SCF iter   2: F=-145783.278141 eV  dr2=1.78e1  M=0.000 μB ∫|m|=3.375 μB
SCF iter  10: F=-145791.500111 eV  dr2=8.86e-5  M=0.000 μB ∫|m|=0.134 μB
SCF iter  18: F=-145791.500658 eV  dr2=3.39e-10  M=0.000 μB ∫|m|=0.000 μB
SCF converged after 18 iterations
Magnetization: 0.0000 μB (196.0000 up, 196.0000 down)
Absolute magnetization: 0.0000 μB (∫|ρ↑−ρ↓|, with the PAW one-centre terms)
E sigma→0 (E₀):  -145791.500658 eV

Our DFT code, spin-polarised r²SCAN, polymorph S129, seeded moments: opposed 2 (some lines and columns)
Crystal: 42 atoms, lattice volume = 1265.833 Å³
Starting moments: Σ|m| = 42 μB on 42 of 42 sites
SCF iter   1: F=-145763.177010 eV  dr2=5.10e1  M=0.000 μB ∫|m|=4.339 μB
SCF iter   2: F=-145783.300411 eV  dr2=1.78e1  M=0.000 μB ∫|m|=3.202 μB
SCF iter  10: F=-145791.500096 eV  dr2=9.13e-5  M=0.000 μB ∫|m|=0.138 μB
SCF iter  18: F=-145791.500658 eV  dr2=3.18e-10  M=0.000 μB ∫|m|=0.000 μB
SCF converged after 18 iterations
Magnetization: 0.0000 μB (196.0000 up, 196.0000 down)
Absolute magnetization: 0.0000 μB (∫|ρ↑−ρ↓|, with the PAW one-centre terms)
E sigma→0 (E₀):  -145791.500658 eV

Our DFT code, spin-polarised r²SCAN, polymorph S15, seeded moments: parallel (some lines and columns)
Crystal: 42 atoms, lattice volume = 1238.999 Å³
Starting moments: Σ|m| = 42 μB on 42 of 42 sites
SCF iter   1: F=-145762.921548 eV  dr2=5.25e1  M=0.000 μB ∫|m|=3.911 μB
SCF iter   2: F=-145782.077461 eV  dr2=2.04e1  M=0.000 μB ∫|m|=2.799 μB
SCF iter  10: F=-145791.571724 eV  dr2=1.63e-4  M=0.000 μB ∫|m|=0.137 μB
SCF iter  18: F=-145791.572193 eV  dr2=5.91e-10  M=0.000 μB ∫|m|=0.000 μB
SCF converged after 18 iterations
Magnetization: 0.0000 μB (196.0000 up, 196.0000 down)
Absolute magnetization: 0.0001 μB (∫|ρ↑−ρ↓|, with the PAW one-centre terms)
E sigma→0 (E₀):  -145791.572193 eV

Our DFT code, spin-polarised r²SCAN, polymorph S15, seeded moments: opposed 1 (some lines and columns)
Crystal: 42 atoms, lattice volume = 1238.999 Å³
Starting moments: Σ|m| = 42 μB on 42 of 42 sites
SCF iter   1: F=-145761.748373 eV  dr2=5.33e1  M=0.000 μB ∫|m|=4.518 μB
SCF iter   2: F=-145781.894206 eV  dr2=2.03e1  M=0.000 μB ∫|m|=3.365 μB
SCF iter  10: F=-145791.571583 eV  dr2=1.42e-4  M=0.000 μB ∫|m|=0.141 μB
SCF iter  18: F=-145791.572193 eV  dr2=5.99e-10  M=0.000 μB ∫|m|=0.000 μB
SCF converged after 18 iterations
Magnetization: 0.0000 μB (196.0000 up, 196.0000 down)
Absolute magnetization: 0.0001 μB (∫|ρ↑−ρ↓|, with the PAW one-centre terms)
E sigma→0 (E₀):  -145791.572193 eV

Our DFT code, spin-polarised r²SCAN, polymorph S15, seeded moments: opposed 2 (some lines and columns)
Crystal: 42 atoms, lattice volume = 1238.999 Å³
Starting moments: Σ|m| = 42 μB on 42 of 42 sites
SCF iter   1: F=-145761.770379 eV  dr2=5.33e1  M=-0.000 μB ∫|m|=4.368 μB
SCF iter   2: F=-145781.940728 eV  dr2=2.02e1  M=0.000 μB ∫|m|=3.227 μB
SCF iter  10: F=-145791.571563 eV  dr2=1.44e-4  M=0.000 μB ∫|m|=0.148 μB
SCF iter  18: F=-145791.572193 eV  dr2=5.62e-10  M=0.000 μB ∫|m|=0.000 μB
SCF converged after 18 iterations
Magnetization: 0.0000 μB (196.0000 up, 196.0000 down)
Absolute magnetization: 0.0001 μB (∫|ρ↑−ρ↓|, with the PAW one-centre terms)
E sigma→0 (E₀):  -145791.572193 eV

Our DFT code, spin-polarised r²SCAN, polymorph S17, seeded moments: parallel (some lines and columns)
Crystal: 42 atoms, lattice volume = 1238.654 Å³
Starting moments: Σ|m| = 42 μB on 42 of 42 sites
SCF iter   1: F=-145763.536103 eV  dr2=5.14e1  M=0.000 μB ∫|m|=3.964 μB
SCF iter   2: F=-145782.767480 eV  dr2=1.93e1  M=0.000 μB ∫|m|=2.802 μB
SCF iter  10: F=-145791.568056 eV  dr2=1.38e-4  M=0.000 μB ∫|m|=0.138 μB
SCF iter  18: F=-145791.568522 eV  dr2=2.85e-10  M=0.000 μB ∫|m|=0.000 μB
SCF converged after 18 iterations
Magnetization: 0.0000 μB (196.0000 up, 196.0000 down)
Absolute magnetization: 0.0000 μB (∫|ρ↑−ρ↓|, with the PAW one-centre terms)
E sigma→0 (E₀):  -145791.568522 eV

Our DFT code, spin-polarised r²SCAN, polymorph S17, seeded moments: opposed 1 (some lines and columns)
Crystal: 42 atoms, lattice volume = 1238.654 Å³
Starting moments: Σ|m| = 42 μB on 42 of 42 sites
SCF iter   1: F=-145762.799194 eV  dr2=5.17e1  M=0.000 μB ∫|m|=4.630 μB
SCF iter   2: F=-145782.547129 eV  dr2=1.92e1  M=0.000 μB ∫|m|=3.447 μB
SCF iter  10: F=-145791.567882 eV  dr2=1.12e-4  M=0.000 μB ∫|m|=0.149 μB
SCF iter  18: F=-145791.568522 eV  dr2=2.96e-10  M=0.000 μB ∫|m|=0.000 μB
SCF converged after 18 iterations
Magnetization: 0.0000 μB (196.0000 up, 196.0000 down)
Absolute magnetization: 0.0001 μB (∫|ρ↑−ρ↓|, with the PAW one-centre terms)
E sigma→0 (E₀):  -145791.568522 eV

Our DFT code, spin-polarised r²SCAN, polymorph S17, seeded moments: opposed 2 (some lines and columns)
Crystal: 42 atoms, lattice volume = 1238.654 Å³
Starting moments: Σ|m| = 42 μB on 42 of 42 sites
SCF iter   1: F=-145762.837102 eV  dr2=5.17e1  M=0.000 μB ∫|m|=4.441 μB
SCF iter   2: F=-145782.569383 eV  dr2=1.92e1  M=0.000 μB ∫|m|=3.288 μB
SCF iter  10: F=-145791.567901 eV  dr2=1.15e-4  M=0.000 μB ∫|m|=0.148 μB
SCF iter  18: F=-145791.568522 eV  dr2=3.11e-10  M=0.000 μB ∫|m|=0.000 μB
SCF converged after 18 iterations
Magnetization: 0.0000 μB (196.0000 up, 196.0000 down)
Absolute magnetization: 0.0001 μB (∫|ρ↑−ρ↓|, with the PAW one-centre terms)
E sigma→0 (E₀):  -145791.568522 eV

Our DFT code, spin-polarised r²SCAN, polymorph S18, seeded moments: parallel (some lines and columns)
Crystal: 42 atoms, lattice volume = 1262.772 Å³
Starting moments: Σ|m| = 42 μB on 42 of 42 sites
SCF iter   1: F=-145768.416579 eV  dr2=4.51e1  M=0.000 μB ∫|m|=3.938 μB
SCF iter   2: F=-145784.511924 eV  dr2=1.68e1  M=0.000 μB ∫|m|=2.804 μB
SCF iter  10: F=-145791.612406 eV  dr2=1.09e-4  M=0.000 μB ∫|m|=0.137 μB
SCF iter  18: F=-145791.612864 eV  dr2=2.52e-10  M=0.000 μB ∫|m|=0.000 μB
SCF converged after 18 iterations
Magnetization: 0.0000 μB (196.0000 up, 196.0000 down)
Absolute magnetization: 0.0000 μB (∫|ρ↑−ρ↓|, with the PAW one-centre terms)
E sigma→0 (E₀):  -145791.612864 eV

Our DFT code, spin-polarised r²SCAN, polymorph S18, seeded moments: opposed 1 (some lines and columns)
Crystal: 42 atoms, lattice volume = 1262.772 Å³
Starting moments: Σ|m| = 42 μB on 42 of 42 sites
SCF iter   1: F=-145767.477248 eV  dr2=4.57e1  M=0.000 μB ∫|m|=4.552 μB
SCF iter   2: F=-145784.290312 eV  dr2=1.68e1  M=0.000 μB ∫|m|=3.397 μB
SCF iter  10: F=-145791.612205 eV  dr2=9.25e-5  M=0.000 μB ∫|m|=0.150 μB
SCF iter  18: F=-145791.612864 eV  dr2=3.09e-10  M=0.000 μB ∫|m|=0.000 μB
SCF converged after 18 iterations
Magnetization: 0.0000 μB (196.0000 up, 196.0000 down)
Absolute magnetization: 0.0001 μB (∫|ρ↑−ρ↓|, with the PAW one-centre terms)
E sigma→0 (E₀):  -145791.612864 eV

Our DFT code, spin-polarised r²SCAN, polymorph S18, seeded moments: opposed 2 (some lines and columns)
Crystal: 42 atoms, lattice volume = 1262.772 Å³
Starting moments: Σ|m| = 42 μB on 42 of 42 sites
SCF iter   1: F=-145767.525931 eV  dr2=4.56e1  M=0.000 μB ∫|m|=4.468 μB
SCF iter   2: F=-145784.313675 eV  dr2=1.68e1  M=0.000 μB ∫|m|=3.313 μB
SCF iter  10: F=-145791.612234 eV  dr2=9.43e-5  M=0.000 μB ∫|m|=0.147 μB
SCF iter  18: F=-145791.612864 eV  dr2=3.09e-10  M=0.000 μB ∫|m|=0.000 μB
SCF converged after 18 iterations
Magnetization: 0.0000 μB (196.0000 up, 196.0000 down)
Absolute magnetization: 0.0000 μB (∫|ρ↑−ρ↓|, with the PAW one-centre terms)
E sigma→0 (E₀):  -145791.612864 eV

Our DFT code, spin-polarised r²SCAN, polymorph S7, seeded moments: parallel (some lines and columns)
Crystal: 42 atoms, lattice volume = 1259.724 Å³
Starting moments: Σ|m| = 42 μB on 42 of 42 sites
SCF iter   1: F=-145767.744569 eV  dr2=4.62e1  M=0.000 μB ∫|m|=3.934 μB
SCF iter   2: F=-145784.248198 eV  dr2=1.73e1  M=0.000 μB ∫|m|=2.797 μB
SCF iter  10: F=-145791.665264 eV  dr2=1.45e-4  M=0.000 μB ∫|m|=0.136 μB
SCF iter  18: F=-145791.665725 eV  dr2=4.46e-10  M=0.000 μB ∫|m|=0.000 μB
SCF converged after 18 iterations
Magnetization: 0.0000 μB (196.0000 up, 196.0000 down)
Absolute magnetization: 0.0001 μB (∫|ρ↑−ρ↓|, with the PAW one-centre terms)
E sigma→0 (E₀):  -145791.665725 eV

Our DFT code, spin-polarised r²SCAN, polymorph S7, seeded moments: opposed 1 (some lines and columns)
Crystal: 42 atoms, lattice volume = 1259.724 Å³
Starting moments: Σ|m| = 42 μB on 42 of 42 sites
SCF iter   1: F=-145766.451605 eV  dr2=4.71e1  M=0.000 μB ∫|m|=4.517 μB
SCF iter   2: F=-145784.069997 eV  dr2=1.71e1  M=0.000 μB ∫|m|=3.368 μB
SCF iter  10: F=-145791.665100 eV  dr2=1.12e-4  M=0.000 μB ∫|m|=0.143 μB
SCF iter  18: F=-145791.665725 eV  dr2=5.06e-10  M=0.000 μB ∫|m|=0.000 μB
SCF converged after 18 iterations
Magnetization: 0.0000 μB (196.0000 up, 196.0000 down)
Absolute magnetization: 0.0001 μB (∫|ρ↑−ρ↓|, with the PAW one-centre terms)
E sigma→0 (E₀):  -145791.665725 eV

Our DFT code, spin-polarised r²SCAN, polymorph S7, seeded moments: opposed 2 (some lines and columns)
Crystal: 42 atoms, lattice volume = 1259.724 Å³
Starting moments: Σ|m| = 42 μB on 42 of 42 sites
SCF iter   1: F=-145766.522706 eV  dr2=4.71e1  M=0.000 μB ∫|m|=4.378 μB
SCF iter   2: F=-145784.112725 eV  dr2=1.71e1  M=0.000 μB ∫|m|=3.232 μB
SCF iter  10: F=-145791.665112 eV  dr2=1.12e-4  M=0.000 μB ∫|m|=0.145 μB
SCF iter  18: F=-145791.665725 eV  dr2=4.80e-10  M=0.000 μB ∫|m|=0.000 μB
SCF converged after 18 iterations
Magnetization: 0.0000 μB (196.0000 up, 196.0000 down)
Absolute magnetization: 0.0001 μB (∫|ρ↑−ρ↓|, with the PAW one-centre terms)
E sigma→0 (E₀):  -145791.665725 eV

Our DFT code, spin-polarised r²SCAN, polymorph S8, seeded moments: parallel (some lines and columns)
Crystal: 42 atoms, lattice volume = 1260.616 Å³
Starting moments: Σ|m| = 42 μB on 42 of 42 sites
SCF iter   1: F=-145768.553835 eV  dr2=4.50e1  M=0.000 μB ∫|m|=3.879 μB
SCF iter   2: F=-145784.621680 eV  dr2=1.67e1  M=0.000 μB ∫|m|=2.792 μB
SCF iter  10: F=-145791.668163 eV  dr2=1.16e-4  M=0.000 μB ∫|m|=0.137 μB
SCF iter  18: F=-145791.668619 eV  dr2=3.54e-10  M=0.000 μB ∫|m|=0.000 μB
SCF converged after 18 iterations
Magnetization: 0.0000 μB (196.0000 up, 196.0000 down)
Absolute magnetization: 0.0001 μB (∫|ρ↑−ρ↓|, with the PAW one-centre terms)
E sigma→0 (E₀):  -145791.668619 eV

Our DFT code, spin-polarised r²SCAN, polymorph S8, seeded moments: opposed 1 (some lines and columns)
Crystal: 42 atoms, lattice volume = 1260.616 Å³
Starting moments: Σ|m| = 42 μB on 42 of 42 sites
SCF iter   1: F=-145767.748667 eV  dr2=4.53e1  M=0.000 μB ∫|m|=4.553 μB
SCF iter   2: F=-145784.382633 eV  dr2=1.67e1  M=0.000 μB ∫|m|=3.396 μB
SCF iter  10: F=-145791.667960 eV  dr2=1.03e-4  M=0.000 μB ∫|m|=0.150 μB
SCF iter  18: F=-145791.668619 eV  dr2=3.96e-10  M=0.000 μB ∫|m|=0.000 μB
SCF converged after 18 iterations
Magnetization: 0.0000 μB (196.0000 up, 196.0000 down)
Absolute magnetization: 0.0001 μB (∫|ρ↑−ρ↓|, with the PAW one-centre terms)
E sigma→0 (E₀):  -145791.668619 eV

Our DFT code, spin-polarised r²SCAN, polymorph S8, seeded moments: opposed 2 (some lines and columns)
Crystal: 42 atoms, lattice volume = 1260.616 Å³
Starting moments: Σ|m| = 42 μB on 42 of 42 sites
SCF iter   1: F=-145767.864518 eV  dr2=4.53e1  M=0.000 μB ∫|m|=4.396 μB
SCF iter   2: F=-145784.422044 eV  dr2=1.67e1  M=0.000 μB ∫|m|=3.264 μB
SCF iter  10: F=-145791.667988 eV  dr2=1.05e-4  M=0.000 μB ∫|m|=0.150 μB
SCF iter  18: F=-145791.668619 eV  dr2=3.91e-10  M=0.000 μB ∫|m|=0.000 μB
SCF converged after 18 iterations
Magnetization: 0.0000 μB (196.0000 up, 196.0000 down)
Absolute magnetization: 0.0001 μB (∫|ρ↑−ρ↓|, with the PAW one-centre terms)
E sigma→0 (E₀):  -145791.668619 eV
